# Phonons of CsHg5Cl11 in DFT: Cs3K4Hg9Au2Cl27

Calculated with VASP (r²SCAN+rVV10) and phonopy.

## The displacements

| Run | Atom | Displacement (Å) | Energy above the undisplaced cell (meV) | Restoring force over displacement (eV/Å²) | Electronic steps |
| --- | --- | --- | --- | --- | --- |
| 1 | Cs 1 | −0.0142 −0.0109 0.0090 | 0.55 | 2.734 | 9 |
| 2 | Cs 1 | −0.0165 0.0000 −0.0113 | 0.16 | 0.811 | 9 |
| 3 | Hg 4 | −0.0165 0.0000 −0.0113 | 1.58 | 8.168 | 9 |
| 4 | Hg 4 | −0.0142 −0.0109 0.0090 | 0.60 | 2.889 | 9 |
| 5 | Hg 4 | −0.0142 0.0109 0.0090 | 1.82 | 8.698 | 9 |
| 6 | Hg 7 | −0.0142 −0.0109 0.0090 | 0.65 | 3.262 | 10 |
| 7 | Hg 7 | −0.0165 0.0000 −0.0113 | 2.69 | 13.474 | 9 |
| 8 | Cl 19 | −0.0165 0.0000 −0.0113 | 0.81 | 4.378 | 9 |
| 9 | Cl 19 | −0.0142 −0.0109 0.0090 | 0.53 | 2.520 | 9 |
| 10 | Cl 19 | −0.0142 0.0109 0.0090 | 0.92 | 4.848 | 9 |
| 11 | Cl 22 | −0.0165 0.0000 −0.0113 | 0.99 | 4.836 | 9 |
| 12 | Cl 22 | −0.0142 −0.0109 0.0090 | 0.53 | 1.860 | 9 |
| 13 | Cl 22 | −0.0142 0.0109 0.0090 | 0.89 | 5.302 | 10 |
| 14 | Cl 28 | −0.0142 −0.0109 0.0090 | 0.60 | 2.993 | 9 |
| 15 | Cl 28 | −0.0165 0.0000 −0.0113 | 0.30 | 1.483 | 9 |
| 16 | Cl 37 | −0.0142 −0.0109 0.0090 | 0.12 | 2.244 | 9 |
| 17 | Cl 37 | −0.0165 0.0000 −0.0113 | 1.26 | 6.306 | 9 |
| 18 | Hg 4 | 0.0165 0.0000 0.0113 | 1.69 | 8.183 | 9 |
| 19 | Hg 4 | 0.0142 0.0109 −0.0090 | 0.56 | 2.874 | 9 |
| 20 | Hg 4 | 0.0142 −0.0109 −0.0090 | 1.66 | 8.713 | 9 |
| 21 | Cl 19 | 0.0165 0.0000 0.0113 | 0.93 | 4.343 | 9 |
| 22 | Cl 19 | 0.0142 0.0109 −0.0090 | 0.48 | 2.511 | 9 |
| 23 | Cl 19 | 0.0142 −0.0109 −0.0090 | 1.03 | 4.887 | 9 |
| 24 | Cl 22 | 0.0165 0.0000 0.0113 | 0.95 | 4.862 | 9 |
| 25 | Cl 22 | 0.0142 0.0109 −0.0090 | 0.22 | 1.893 | 9 |
| 26 | Cl 22 | 0.0142 −0.0109 −0.0090 | 1.21 | 5.180 | 9 |
| 27 | Cl 37 | 0.0142 0.0109 −0.0090 | 0.78 | 2.274 | 9 |
| 28 | Cl 37 | 0.0165 0.0000 0.0113 | 1.34 | 6.704 | 9 |
| 29 | Cs 1 | 0.0142 0.0109 −0.0090 | 0.55 | 2.733 | 9 |
| 30 | Cs 1 | 0.0165 0.0000 0.0113 | 0.16 | 0.810 | 9 |
| 31 | Hg 7 | 0.0142 0.0109 −0.0090 | 0.65 | 3.259 | 9 |
| 32 | Hg 7 | 0.0165 0.0000 0.0113 | 2.69 | 13.476 | 9 |
| 33 | Cl 28 | 0.0142 0.0109 −0.0090 | 0.60 | 2.990 | 9 |
| 34 | Cl 28 | 0.0165 0.0000 0.0113 | 0.30 | 1.484 | 9 |

## The run that the report quotes

```
DAV:   3    -0.105102220387E+04   -0.71338E-02   -0.87222E-02   976   0.101E+00    0.136E+00
DAV:   4    -0.105102251340E+04   -0.30953E-03   -0.11755E-02  1008   0.554E-01    0.669E-01
DAV:   5    -0.105102275745E+04   -0.24406E-03   -0.23569E-03   904   0.117E-01    0.186E-01
DAV:   6    -0.105102262615E+04    0.13131E-03   -0.56524E-04  1000   0.146E-01    0.659E-02
DAV:   7    -0.105102265127E+04   -0.25123E-04   -0.10617E-04   952   0.251E-02    0.498E-02
DAV:   8    -0.105102266392E+04   -0.12650E-04   -0.10044E-05   704   0.109E-02    0.215E-02
DAV:   9    -0.105102266500E+04   -0.10799E-05   -0.33264E-06   520   0.640E-03
   1 F= -.10510227E+04 E0= -.10510227E+04  d E =-.443246E-17
```

```
  FREE ENERGIE OF THE ION-ELECTRON SYSTEM (eV)
  ---------------------------------------------------
  free  energy   TOTEN  =     -1051.02266500 eV

  energy  without entropy=    -1051.02266500  energy(sigma->0) =    -1051.02266500
 POSITION                                       TOTAL-FORCE (eV/Angst)
 -----------------------------------------------------------------------------------
    -14.28836      5.26765      0.39568        -0.001358      0.002785     -0.003467
     -8.45482     -1.74397      0.40672        -0.002137      0.002501     -0.001351
    -11.70515     -1.74397      6.17452        -0.001865      0.003266     -0.002773
    -11.75346     -3.14618      1.72196         0.001406      0.012982      0.000625
    -15.00379     -3.14618      7.48976        -0.001039      0.013722     -0.000341
    -17.58700      3.86545      1.71092         0.000054      0.014335      0.002093
    -11.75346      3.14618      1.72196         0.001406     -0.012982      0.000625
    -15.00379      3.14618      7.48976        -0.001039     -0.013722     -0.000341
    -17.58700     -3.86545      1.71092         0.000054     -0.014335      0.002093
    -10.04191     -0.00000     -2.90598         0.000345      0.000000      0.000045
    -13.29225      0.00000      2.86182         0.000319      0.000000      0.000088
    -16.54258     -0.00000      8.62963        -0.005245      0.000000     -0.003464
    -14.83104      3.14618      4.00169        -0.000844     -0.014410     -0.000503
     -8.99750     -3.86545      4.01273        -0.001927     -0.015075     -0.002959
    -11.58070      3.14618     -1.76612         0.000500     -0.015700     -0.001998
    -14.28836     -5.26765      0.39568        -0.001358     -0.002785     -0.003467
     -8.45482      1.74397      0.40672        -0.002137     -0.002501     -0.001351
    -11.70515      1.74397      6.17452        -0.001865     -0.003266     -0.002773
     -6.30918     -0.00000     -2.28300        -0.011369      0.000000      0.017635
     -9.55951     -0.00000      3.48480        -0.011638      0.000000      0.016565
    -21.22659      0.00000      3.46272         0.023952     -0.000000      0.173728
    -20.27532     -0.00000      8.00665         0.047533     -0.000000      0.150636
     -5.35790      0.00000      2.26092         0.011640      0.000000     -0.017534
    -17.02498     -0.00000      2.23884         0.011897      0.000000     -0.016392
    -12.29614      5.26765      5.32797         0.001723      0.003991      0.000297
    -14.87934     -1.74397     -0.45088         0.001408      0.004681      0.001755
    -18.12968     -1.74397      5.31693         0.002379      0.004378     -0.000538
    -14.83104     -3.14618      4.00169        -0.000844      0.014410     -0.000503
     -8.99750      3.86545      4.01273        -0.001927      0.015075     -0.002959
    -11.58070     -3.14618     -1.76612         0.000500      0.015700     -0.001998
    -12.29614     -5.26765      5.32797         0.001723     -0.003991      0.000297
    -14.87934      1.74397     -0.45088         0.001408     -0.004681      0.001755
    -18.12968      1.74397      5.31693         0.002379     -0.004378     -0.000538
     -0.00000      0.00000      0.00000         0.002761      0.000000      0.001374
    -11.66708      0.00000     -0.02208        -0.000483      0.000000     -0.000294
    -14.91741     -0.00000      5.74572         0.002795      0.000000      0.001426
     -9.02505     -4.62342      1.79840         0.007827      0.004611      0.001113
    -12.27538     -4.62342      7.56620         0.000155     -0.002111     -0.003482
    -14.85859      2.38821      1.78736         0.000016     -0.001479     -0.007299
    -20.73448     -0.00000      5.74602        -0.099048      0.000000     -0.331552
     -5.83354     -0.00000     -0.01104        -0.000186      0.000000      0.000308
     -9.08388      0.00000      5.75676        -0.000043      0.000000      0.000291
    -17.55945      4.62342      3.92525        -0.000246      0.005046      0.003415
    -11.72591     -2.38821      3.93629        -0.000159      0.004443      0.007306
    -14.30911      4.62342     -1.84256         0.007494      0.011105      0.011676
    -17.55945     -4.62342      3.92525        -0.000246     -0.005046      0.003415
    -11.72591      2.38821      3.93629        -0.000159     -0.004443      0.007306
    -14.30911     -4.62342     -1.84256         0.007494     -0.011105      0.011676
     -9.02505      4.62342      1.79840         0.007827     -0.004611      0.001113
    -12.27538      4.62342      7.56620         0.000155      0.002111     -0.003482
    -14.85859     -2.38821      1.78736         0.000016      0.001479     -0.007299
 -----------------------------------------------------------------------------------
    total drift:                                0.000306      0.000000     -0.000030
```

## Frequencies at the wave vectors that the supercell holds, in THz

(−0.333, −0.333, −0.333): 0.78 0.80 0.87 0.90 0.90 0.93 0.94 0.96 1.07 1.16 1.26 1.32 1.42 1.46 1.58 1.60 1.74 1.90 2.11 2.18 2.41 2.46 2.62 2.62 2.74 2.78 2.82 3.12 3.16 3.32 3.35 3.45 3.57 3.76 3.88 4.28 4.31 4.54 4.96 4.97 5.24 8.55 8.60 8.75 8.76 8.98 10.17 10.30 10.33 10.42 10.54

Further known sources of error: the phonons' missing dipole–dipole term.
